# Charges and bonding: K4TlSb6AuO18, polymorph S28

Calculated with VASP (r²SCAN+rVV10, r²SCAN and HSE06).

The nominal charges in K4TlSb6AuO18 are K +1, Tl +1, Sb +5, Au +1 and O -2.

Charges and bonding of K4TlSb6AuO18 in polymorph S28
Structure: S28 (P1), 60 atoms
Method: Bader basins of the density in r²SCAN with rVV10, by critic2

Bader charges (e) and basin volumes (Å³), as each element's mean (± is the change with lighter settings and to HSE06, and at least 0.01)
K: +0.86 ± 0.01, nominal charge +1, volume 18.7, sites from +0.84 to +0.89
Tl: +0.81 ± 0.03, nominal charge +1, volume 27.3
Sb: +2.99 ± 0.02, nominal charge +5, volume 9.5, sites from +2.97 to +2.99
Au: +0.43 ± 0.02, nominal charge +1, volume 25.4, sites from +0.42 to +0.44
O: -1.26 ± 0.01, nominal charge -2, volume 15.5, sites from -1.29 to -1.16
Nominal charges are assumed with the formula, for every polymorph alike, and need not be this structure's oxidation states

Hirshfeld charges (e), as each element's mean
K +0.27, Tl +0.34, Sb +0.68, Au +0.26, O -0.32

Least density on the line between neighbours (e/Å³), as a mean, with their mean distance and the ELF there
Sb–O: 0.81 at 2.01 Å, ELF 0.40
Au–O: 0.81 at 2.02 Å, ELF 0.22
Au–Au: 0.23 at 2.97 Å, ELF 0.15
Tl–Au: 0.22 at 3.00 Å, ELF 0.17
K–O: 0.12 at 2.73 Å, ELF 0.03
K–Sb: 0.07 at 3.32 Å, ELF 0.02
K–Tl: 0.05 at 3.41 Å, ELF 0.02
K–Au: 0.05 at 3.53 Å, ELF 0.02

Range of the smooth density's electrostatic energy at the nuclei, among each element's sites (eV; not core levels: no exchange, correlation or one-centre terms)
K 0.20, Tl 0.02, Sb 0.31, Au 0.14, O 1.16

Wall time and hardware
Rough PBE steps, only to start the orbitals (for the charges), in VASP at 600 eV, 60 atoms of S28 (P1), 8 k-points, 324 bands: 1720 s on 16 CPU cores (Intel(R) Xeon(R) Processor)
r²SCAN+rVV10, self-consistent (for the charges), in VASP at 600 eV, 60 atoms of S28 (P1), 8 k-points, 324 bands: 1557 s on 16 CPU cores (Intel(R) Xeon(R) Processor)
r²SCAN+rVV10, ELF of converged orbitals (for the charges), in VASP at 600 eV, 60 atoms of S28 (P1), 8 k-points, 324 bands: 19 s on 16 CPU cores (Intel(R) Xeon(R) Processor)
Rough PBE steps, only to start the orbitals (for the charges' error bars), in VASP at 500 eV, 60 atoms of S28 (P1), 4 k-points, 322 bands: 447 s on 16 CPU cores (AMD EPYC)
r²SCAN, self-consistent (for the charges' error bars), in VASP at 500 eV, 60 atoms of S28 (P1), 4 k-points, 322 bands: 395 s on 16 CPU cores (AMD EPYC)
HSE06, self-consistent from converged r²SCAN orbitals (for the charges' error bars), in VASP at 500 eV, 60 atoms of S28 (P1), 4 k-points, 288 bands: 7066 s on 16 CPU cores (AMD EPYC)
Bader basins in critic2, 60 atoms of S28 (P1), grid 144×144×192: 12.0 s with 16 CPU threads (Intel(R) Xeon(R) Processor)
Hirshfeld charges in critic2, 60 atoms of S28 (P1), grid 144×144×192: 33.0 s with 16 CPU threads (Intel(R) Xeon(R) Processor)
